# Thermoelectric transport: SrCuHg3Au2I12, polymorph S708

The nominal charges in SrCuHg3Au2I12 are Sr +2, Cu +2, Hg +2, Au +1 and I -1.

Seebeck coefficient from the bands alone at 300 K, by net doping, for S708 with a gap of 1.13 eV, in μV/K (VASP, r²SCAN without spin–orbit coupling; BoltzTraP2; ± is the largest change with a tenth of the k-points left out)
| State | Carriers | 10¹⁸ per cm³ | 10¹⁹ | 10²⁰ | 10¹⁹, with the rate following the density of states |
| --- | --- | --- | --- | --- | --- |
| S708 | holes (too heavy for band transport) | +604 | +405 ± 1 | +201 | +422 |
| S708 | electrons (too heavy for band transport) | −622 | −423 ± 1 | −221 | −439 |

No power factor or zT
Neither is given for holes and electrons, since their scattering wasn't calculated.
